# The study of a defect in HSE06 for S10: K4TaNbVSbO12

Its self-consistent runs, the preliminary ones and those for corrections included. Energies and band edges depend on the cutoff and k-points, and different programs and functionals share no zero. A gap that is reported also takes in k-points off these meshes
| Program | Functional | Cutoff (eV) | Cell | Å³/atom | k-points | Energy (eV) | Band edges on its mesh (eV) | Pressure (GPa) | Largest force (eV/Å) |
| --- | --- | --- | --- | --- | --- | --- | --- | --- | --- |
| Our DFT code | r2scan+rvv10 | 500 | K12Ta3Nb3V3Sb3O36 | 12.349 | 10 | −110767.63343 | 8.1288 10.6721 | −0.201 | 0.0585 |
| Our DFT code | r2scan+rvv10 | 500 | K12Ta3Nb3V3Sb3O36 | 12.336 | 10 | −110767.63498 | 8.1425 10.6837 | −0.004 | 0.0049 |
| Our DFT code | r2scan+rvv10 | 500 | K12Ta3Nb3V3Sb3O36 | 12.336 | 42 | −110767.63618 | 8.1269 10.6838 | −0.003 | 0.0048 |
| Our DFT code | r2scan (the frozen core as stored) | 500 | K12Ta3Nb3V3Sb3O36 | 12.336 | 10 | −110806.13708 | 8.1518 10.6973 | 1.334 | 0.0578 |
| Our DFT code | r2scan (the frozen core as stored) | 500 | K12Ta3Nb3V3Sb3O36 | 12.336 | 42 | −110806.13825 | 8.1363 10.6973 | 1.334 | 0.0577 |
| Our DFT code | r2scan (the frozen core as stored) | 500 | K12Ta3Nb3V3Sb3O36 | 12.336 | 42 | −110806.13825 | 8.1363 10.6973 |  |  |
| Our DFT code | hse06 (the frozen core as stored) | 500 | K12Ta3Nb3V3Sb3O36 | 12.336 | 4 | −110589.12777 | 7.3560 11.0240 |  |  |
| Our DFT code | r2scan (the frozen core as stored) | 500 | K12Ta3Nb3V3Sb3O36 | 12.336 | 16 | −110806.13811 | 8.1298 10.6973 | 1.334 | 0.0577 |
| VASP | r2scan | 420 | K12Ta3Nb3V3Sb3O36 | 12.336 | 16 | −772.27136 |  | 2.374 | 0.6542 |
| VASP | r2scan+rvv10 | 420 | K12Ta3Nb3V3Sb3O36 | 12.336 | 16 | −761.27074 |  | 1.124 | 0.7036 |
| Our DFT code | r2scan | 500 | K12Ta3Nb3V3Sb3O36 | 12.336 | 10 | −110806.10839 | 8.1556 10.7018 | 1.401 | 0.0531 |
| Our DFT code | r2scan | 500 | K12Ta3Nb3V3Sb3O36 | 12.336 | 42 | −110806.10957 | 8.1401 10.7019 | 1.401 | 0.0530 |
| Our DFT code | r2scan | 500 | K12Ta3Nb3V3Sb3O36 | 12.336 | 10 | −110806.10839 | 8.1556 10.7018 |  |  |
| Our DFT code | r2scan | 500 | K12Ta3Nb3V3Sb3O36 | 12.336 | 13 | −110806.10937 | 8.1274 10.7019 |  |  |

Its other runs
| Program | Run | Functional | Cutoff or basis | Atoms | k-mesh | Charge | Energy (eV) | Levels round the gap (eV) |
| --- | --- | --- | --- | --- | --- | --- | --- | --- |
| VASP | supercell | pbesol | 300 eV | 120 | one point |  | −896.13781 | 1.040 1.167 3.399 3.410 |
| VASP | supercell | pbesol | 300 eV | 120 | one point | +4 | −905.94569 | 1.110 1.214 1.234 3.516 |
| VASP | supercell | pbesol | 300 eV | 120 | one point | +4 | −906.26529 | 1.136 1.194 1.222 3.361 |
| VASP | supercell | pbesol | 300 eV | 120 | one point | +4 | −906.24350 | 1.139 1.195 1.223 3.356 |
| VASP | supercell | pbesol | 300 eV | 120 | one point | +2 | −903.71999 | 1.270 1.350 3.332 3.423 |
| VASP | supercell | pbesol | 300 eV | 120 | one point | +2 | −903.72105 | 1.268 1.349 3.352 3.424 |
| VASP | supercell | pbesol | 300 eV | 120 | one point | +2 | −903.77649 | 1.228 1.334 3.054 3.356 |
| VASP | supercell | pbesol | 300 eV | 120 | one point | +2 | −903.72526 | 1.254 1.347 3.309 3.402 |
| VASP | supercell | pbesol | 300 eV | 120 | one point | +2 | −903.21123 | 1.309 1.330 2.995 3.318 |
| VASP | supercell | pbesol | 300 eV | 120 | one point |  | −897.14764 | 1.347 3.372 3.421 3.464 |
| VASP | supercell | pbesol | 300 eV | 120 | one point |  | −897.14223 | 1.344 3.411 3.470 3.509 |
| VASP | supercell | pbesol | 300 eV | 120 | one point |  | −897.36425 | 1.365 3.396 3.579 3.660 |
| VASP | supercell | pbesol | 300 eV | 120 | one point |  | −897.14124 | 1.356 3.326 3.352 3.386 |
| VASP | supercell | pbesol | 300 eV | 120 | one point |  | −897.08069 | 1.564 3.086 3.266 3.358 |
| VASP | supercell | pbesol | 300 eV | 120 | one point | +1 | −900.80056 | 1.332 2.905 3.434 3.585; 1.234 1.334 3.495 3.578 |
| VASP | supercell | pbesol | 300 eV | 120 | one point | +1 | −900.80130 | 1.333 2.914 3.434 3.587; 1.235 1.335 3.498 3.578 |
| VASP | supercell | pbesol | 300 eV | 120 | one point | +3 | −905.09950 | 1.184 1.198 3.069 3.371; 1.177 1.203 1.301 3.070 |
| VASP | supercell | pbesol | 300 eV | 120 | one point | +3 | −905.09398 | 1.186 1.199 3.058 3.356; 1.178 1.208 1.300 3.059 |
| VASP | supercell | r2scan+rvv10 | 420 eV | 120 | one point |  | −1522.67524 | 0.487 0.618 3.198 3.206 |
| VASP | supercell | r2scan+rvv10 | 420 eV | 120 | one point | +2 | −1545.68885 | 0.699 0.797 2.787 3.103 |
| VASP | supercell | r2scan+rvv10 | 420 eV | 120 | one point |  | −1539.86041 | 0.821 3.057 3.377 3.448 |
| VASP | supercell | r2scan+rvv10 | 420 eV | 120 | one point | +1 | −1543.16479 | 0.790 2.285 3.159 3.195; 0.741 0.789 3.348 3.388 |
| VASP | supercell | hse06 | 420 eV | 120 | one point | +2 | −1055.26339 | 0.043 0.078 3.101 3.439 |
| VASP | supercell | hse06 | 420 eV | 120 | one point |  | −1047.86348 | −0.254 −0.119 3.518 3.521 |
| VASP | supercell | hse06 | 420 eV | 120 | one point | +1 | −1053.03621 | 0.202 1.276 3.222 3.453; 0.035 0.210 3.392 3.555 |
| VASP | supercell | hse06 | 420 eV | 120 | one point |  | −1049.48205 | 0.248 2.682 3.688 3.748 |
